# Searches of neighbouring compositions: NaZn6Cu6Ag5I24

DFT here is VASP in r²SCAN+rVV10. “The potential” is a learned interatomic potential.

Zn2CuAg3I8, as DFT relaxed it:
P1; a 6.207, b 7.492, c 11.548, α 78.2, β 74.4, γ 65.6
Zn 0.995 0.999 0.005
Zn 0.006 0.501 0.495
Cu 0.753 0.126 0.374
Ag 0.748 0.625 0.875
Ag 0.494 0.753 0.254
Ag 0.507 0.247 0.746
I 0.913 0.673 0.067
I 0.608 0.298 0.958
I 0.375 0.416 0.311
I 0.128 0.587 0.670
I 0.903 0.183 0.549
I 0.632 0.821 0.451
I 0.335 0.937 0.809
I 0.104 0.085 0.185
Zn has 4 I at 2.61–2.63 Å; Cu has 4 I at 2.61 Å; Ag has 4 I at 2.82–2.83 Å.

The relaxation of Zn2CuAg3I8 on the coarser k-mesh, printed by the script:
step   energy/eV  volume/Å³  force/(eV/Å)  pressure/GPa  cycles
   1  -284.47557     463.21        0.1322         0.227      11
   2  -284.47705    472.536        0.1305        -0.159      16
   3  -284.48702    468.429        0.0078        -0.006      15
   4  -284.48672    466.863        0.0094        -0.033      15
   5  -284.41263    450.056        0.0894         0.989      16
   6  -284.48549    465.518        0.0153         0.141      14
   7  -284.48622    466.045        0.0097         0.107      23
   8  -284.48643    466.258        0.0044         0.282      17
   9   -284.4601    479.425        0.0651         -0.51      13
  10  -284.48655    469.641        0.0189         -0.06      14
  11  -284.48703    468.337        0.0069         0.023      17

VASP's OSZICAR for Zn2CuAg3I8, on the final 4×4×2 k-mesh:
       N       E                     dE             d eps       ncg     rms          rms(c)
DAV:   1    -0.284550286962E+03   -0.28455E+03   -0.40401E+00  6568   0.174E+01    0.333E+00
DAV:   2    -0.284486835788E+03    0.63451E-01   -0.61295E-01  6544   0.134E+01    0.273E+00
DAV:   3    -0.284488849305E+03   -0.20135E-02   -0.10331E-01  6656   0.373E+00    0.154E+00
DAV:   4    -0.284489617930E+03   -0.76862E-03   -0.20400E-02  6192   0.144E+00    0.280E-01
DAV:   5    -0.284489665566E+03   -0.47636E-04   -0.37915E-03  6472   0.100E+00    0.108E-01
DAV:   6    -0.284489671471E+03   -0.59052E-05   -0.76198E-04  6416   0.321E-01    0.724E-02
DAV:   7    -0.284489691894E+03   -0.20423E-04   -0.14030E-04  6376   0.861E-02    0.400E-02
DAV:   8    -0.284489689132E+03    0.27620E-05   -0.32522E-05  5768   0.650E-02
   1 F= -.28448969E+03 E0= -.28448969E+03  d E =-.149874E-55

Zn2Cu3AgI8, as DFT relaxed it:
P1; a 6.053, b 7.384, c 11.309, α 77.6, β 74.5, γ 65.8
Zn 0.820 0.529 0.834
Zn 0.822 0.014 0.345
Cu 0.324 0.770 0.590
Cu 0.071 0.898 0.960
Cu 0.072 0.394 0.469
Ag 0.319 0.271 0.089
I 0.208 0.455 0.652
I 0.713 0.208 0.884
I 0.909 0.607 0.027
I 0.443 0.845 0.774
I 0.194 0.931 0.155
I 0.697 0.700 0.403
I 0.950 0.082 0.530
I 0.457 0.341 0.289
Zn has 4 I at 2.62–2.63 Å; Cu has 4 I at 2.60–2.61 Å; Ag has 4 I at 2.81–2.82 Å.

The relaxation of Zn2Cu3AgI8 on the coarser k-mesh, printed by the script:
step   energy/eV  volume/Å³  force/(eV/Å)  pressure/GPa  cycles
   1  -267.67473    438.939        0.1442        -0.138      11
   2  -267.66435    447.776        0.1414        -0.657      15
   3  -267.68917     440.08        0.0275         0.055      14
   4  -267.68837    441.265        0.0402        -0.044      15
   5  -267.68903    441.113        0.0064        -0.022      16

VASP's OSZICAR for Zn2Cu3AgI8, on the final 5×4×2 k-mesh:
       N       E                     dE             d eps       ncg     rms          rms(c)
DAV:   1    -0.267751777252E+03   -0.26775E+03   -0.33615E+00  6680   0.190E+01    0.329E+00
DAV:   2    -0.267693445687E+03    0.58332E-01   -0.78434E-01  6272   0.147E+01    0.287E+00
DAV:   3    -0.267692015360E+03    0.14303E-02   -0.12907E-01  6888   0.458E+00    0.176E+00
DAV:   4    -0.267692970863E+03   -0.95550E-03   -0.50092E-02  7128   0.345E+00    0.444E-01
DAV:   5    -0.267692256179E+03    0.71468E-03   -0.18910E-02  6616   0.215E+00    0.243E-01
DAV:   6    -0.267692374716E+03   -0.11854E-03   -0.50530E-03  7104   0.696E-01    0.136E-01
DAV:   7    -0.267692403463E+03   -0.28747E-04   -0.68247E-04  6032   0.429E-01    0.793E-02
DAV:   8    -0.267692417969E+03   -0.14506E-04   -0.20043E-04  6416   0.179E-01    0.477E-02
DAV:   9    -0.267692396557E+03    0.21411E-04   -0.85503E-05  5400   0.193E-01    0.204E-02
DAV:  10    -0.267692401116E+03   -0.45583E-05   -0.65221E-05  5144   0.419E-02    0.186E-02
DAV:  11    -0.267692400926E+03    0.18990E-06   -0.23415E-06  2656   0.168E-02
   1 F= -.26769240E+03 E0= -.26769240E+03  d E =-.188981E-20

ZnCuAgI4, as DFT relaxed it:
P1; a 6.107, b 7.499, c 11.334, α 90.6, β 105.6, γ 113.9
Zn 0.366 0.614 0.124
Zn 0.884 0.132 0.627
Cu 0.624 0.374 0.870
Cu 0.505 0.500 0.505
Ag 0.995 0.995 0.998
Ag 0.118 0.871 0.380
I 0.918 0.323 0.067
I 0.659 0.532 0.310
I 0.528 0.665 0.929
I 0.820 0.443 0.689
I 0.464 0.811 0.580
I 0.205 0.057 0.800
I 0.057 0.212 0.436
I 0.356 0.944 0.191
Zn has 4 I at 2.61–2.64 Å; Cu has 4 I at 2.60 Å; Ag has 4 I at 2.81–2.84 Å.

The relaxation of ZnCuAgI4 on the coarser k-mesh, printed by the script:
step   energy/eV  volume/Å³  force/(eV/Å)  pressure/GPa  cycles
   1   -276.0676    449.973        0.1474         0.026      10
   2  -276.06243    459.032        0.1432        -0.496      15
   3  -276.08102    452.844        0.0067        -0.008      19

VASP's OSZICAR for ZnCuAgI4, on the final 5×4×2 k-mesh:
       N       E                     dE             d eps       ncg     rms          rms(c)
DAV:   1    -0.276160762392E+03   -0.27616E+03   -0.38491E+00  6864   0.205E+01    0.321E+00
DAV:   2    -0.276083500162E+03    0.77262E-01   -0.79578E-01  6696   0.147E+01    0.281E+00
DAV:   3    -0.276083218997E+03    0.28117E-03   -0.13909E-01  7024   0.435E+00    0.182E+00
DAV:   4    -0.276083942983E+03   -0.72399E-03   -0.30543E-02  7544   0.209E+00    0.409E-01
DAV:   5    -0.276084054382E+03   -0.11140E-03   -0.68973E-03  6512   0.140E+00    0.176E-01
DAV:   6    -0.276084137031E+03   -0.82649E-04   -0.15125E-03  7688   0.388E-01    0.104E-01
DAV:   7    -0.276084144020E+03   -0.69894E-05   -0.47171E-04  6464   0.370E-01    0.861E-02
DAV:   8    -0.276084132586E+03    0.11434E-04   -0.17128E-04  6040   0.195E-01    0.241E-02
DAV:   9    -0.276084128881E+03    0.37049E-05   -0.33953E-05  4936   0.751E-02
   1 F= -.27608413E+03 E0= -.27608413E+03  d E =-.521906E-39

NaZnI3, as DFT relaxed it:
Cmc21; a 4.314, b 23.063, c 7.269, α 90.0, β 90.0, γ 90.0
Na 4a 0.000 0.832 0.746
Zn 4a 0.000 0.612 0.673
I 4a 0.500 0.558 0.534
I 4a 0.500 0.785 0.024
I 4a 0.000 0.602 0.023
Na has 6 I at 3.10–3.30 Å; Zn has 4 I at 2.56–2.69 Å.

The relaxation of NaZnI3 on the coarser k-mesh, printed by the script:
step   energy/eV  volume/Å³  force/(eV/Å)  pressure/GPa  cycles
   1   -179.3476    359.057        0.0367           0.1      16
   2  -179.34423    366.284        0.0372        -0.172      15
   3  -179.35125    360.352        0.0095        -0.197       9
   4  -179.34782    356.608        0.0234         0.158      11
   5  -179.35057    358.229        0.0032           0.1      11
   6  -179.35092    358.852        0.0015         0.133      11
   7  -179.34828    365.583        0.0078         -0.16      11
   8  -179.35116    361.575        0.0011        -0.038      11

VASP's OSZICAR for NaZnI3, on the final 6×3×2 k-mesh:
       N       E                     dE             d eps       ncg     rms          rms(c)
DAV:   1    -0.179400115717E+03   -0.17940E+03   -0.22428E+00  2456   0.167E+01    0.283E+00
DAV:   2    -0.179373996608E+03    0.26119E-01   -0.40828E-01  2648   0.137E+01    0.219E+00
DAV:   3    -0.179368722447E+03    0.52742E-02   -0.21279E-02  2664   0.198E+00    0.126E+00
DAV:   4    -0.179366501124E+03    0.22213E-02   -0.11370E-02  2448   0.645E-01    0.102E-01
DAV:   5    -0.179366737713E+03   -0.23659E-03   -0.49971E-03  1992   0.256E-01    0.244E-01
DAV:   6    -0.179366744714E+03   -0.70015E-05   -0.31380E-04  2752   0.132E-01    0.279E-01
DAV:   7    -0.179366717815E+03    0.26899E-04   -0.68913E-06  1632   0.186E-02    0.290E-01
DAV:   8    -0.179366578412E+03    0.13940E-03   -0.20199E-04  2496   0.101E-01    0.518E-01
DAV:   9    -0.179366588709E+03   -0.10297E-04   -0.35472E-04  2248   0.777E-02    0.892E-01
DAV:  10    -0.179366622144E+03   -0.33435E-04   -0.11845E-04  2560   0.493E-02    0.122E+00
DAV:  11    -0.179366606012E+03    0.16131E-04   -0.25682E-05  2032   0.253E-02    0.109E+00
DAV:  12    -0.179366451244E+03    0.15477E-03   -0.92457E-04  2200   0.164E-01    0.129E-01
DAV:  13    -0.179366470196E+03   -0.18952E-04   -0.38941E-04  2264   0.677E-02    0.337E-01
DAV:  14    -0.179366450998E+03    0.19198E-04   -0.61914E-05  2280   0.476E-02    0.962E-02
DAV:  15    -0.179366456005E+03   -0.50076E-05   -0.89792E-05  2328   0.390E-02    0.187E-01
DAV:  16    -0.179366455580E+03    0.42562E-06   -0.22816E-05  2080   0.247E-02
   1 F= -.17936646E+03 E0= -.17936646E+03  d E =-.146545E-19

ZnI2, as DFT relaxed it:
P42/nmc (origin choice 1); a 4.166, b 4.166, c 12.411, α 90.0, β 90.0, γ 90.0
Zn 2b 0.000 0.000 0.500
I 4d 0.500 0.000 0.129
Zn has 4 I at 2.63 Å.

The relaxation of ZnI2 on the coarser k-mesh, printed by the script:
step   energy/eV  volume/Å³  force/(eV/Å)  pressure/GPa  cycles
   1  -118.32375    224.837        0.0446        -0.322      12
   2  -118.33454     220.36         0.048        -0.074      14
   3  -118.33883    215.457        0.0029         0.021      16

VASP's OSZICAR for ZnI2, on the final 6×6×2 k-mesh:
       N       E                     dE             d eps       ncg     rms          rms(c)
DAV:   1    -0.118426712672E+03   -0.11843E+03   -0.17037E+00  2600   0.248E+01    0.250E+00
DAV:   2    -0.118374204521E+03    0.52508E-01   -0.43276E-01  2336   0.213E+01    0.152E+00
DAV:   3    -0.118376528459E+03   -0.23239E-02   -0.19949E-02  2720   0.376E+00    0.691E-01
DAV:   4    -0.118376239556E+03    0.28890E-03   -0.27633E-03  2240   0.589E-01    0.597E-02
DAV:   5    -0.118376226223E+03    0.13333E-04   -0.20569E-04  2624   0.254E-01    0.759E-02
DAV:   6    -0.118376227521E+03   -0.12981E-05   -0.12685E-05  2296   0.236E-02
   1 F= -.11837623E+03 E0= -.11837623E+03  d E =-.163108E-11

NaI, as DFT relaxed it:
Fm-3m; a 6.393, b 6.393, c 6.393, α 90.0, β 90.0, γ 90.0
Na 4a 0.000 0.000 0.000
I 4b 0.500 0.000 0.000
Na has 6 I at 3.20 Å.

The relaxation of NaI on the coarser k-mesh, printed by the script:
step  energy/eV  volume/Å³  force/(eV/Å)  pressure/GPa  cycles
   1  -30.58025     66.655             0        -0.348      11
   2  -30.58191     65.331             0         -0.01      10

VASP's OSZICAR for NaI, on the final 6×6×6 k-mesh:
       N       E                     dE             d eps       ncg     rms          rms(c)
DAV:   1    -0.305935900810E+02   -0.30594E+02   -0.49303E-01   684   0.444E+00    0.155E+00
DAV:   2    -0.305846030360E+02    0.89870E-02   -0.35191E-02   800   0.178E+00    0.111E+00
DAV:   3    -0.305829560221E+02    0.16470E-02   -0.88199E-03   816   0.832E-01    0.106E-01
DAV:   4    -0.305827688035E+02    0.18722E-03   -0.66542E-04   852   0.227E-01    0.465E-02
DAV:   5    -0.305826507345E+02    0.11807E-03   -0.51509E-05   732   0.445E-02    0.153E-02
DAV:   6    -0.305826125908E+02    0.38144E-04   -0.34429E-06   860   0.121E-02    0.779E-03
DAV:   7    -0.305826044087E+02    0.81821E-05   -0.20701E-07   708   0.300E-03    0.255E-03
DAV:   8    -0.305826046063E+02   -0.19761E-06   -0.82112E-09   432   0.666E-04
   1 F= -.30582605E+02 E0= -.30582605E+02  d E =-.226090E-12

The lowest states of the two searches for ZnCuAgI4, in the potential:
group  atoms  Å³/atom  meV/atom
P1        14    32.14       0.0
Pc        14    32.34       0.0
Pc        14    32.34       0.0
P1        21    32.20       0.1
P1        21    32.18       0.1
P1        21    32.19       0.2
P1        28    32.34       0.2
I-4        7    32.38       0.2
I-4        7    32.38       0.2
P1        28    32.22       0.4
P1        14    32.12       0.4
C2        28    32.23       0.6

The lowest of them:
P1; a 6.086, b 7.476, c 11.333, α 90.5, β 105.6, γ 113.9
Zn 0.367 0.616 0.124
Zn 0.883 0.130 0.627
Cu 0.624 0.374 0.871
Cu 0.504 0.499 0.504
Ag 0.995 0.997 0.998
Ag 0.120 0.871 0.379
I 0.920 0.322 0.070
I 0.662 0.532 0.308
I 0.527 0.669 0.929
I 0.825 0.444 0.689
I 0.460 0.811 0.581
I 0.202 0.053 0.800
I 0.052 0.208 0.435
I 0.358 0.946 0.191
Zn has 4 I at 2.61–2.63 Å; Cu has 4 I at 2.62 Å; Ag has 4 I at 2.80–2.82 Å.

The lowest states of the two searches for Zn2Cu3AgI8, in the potential:
group  atoms  Å³/atom  meV/atom
P1        14    31.35       0.0
P1        14    31.35       0.0
C2        28    31.34       0.6
P1        14    31.56       0.8
P1        14    31.55       0.8
P1        28    31.27       0.8
P1        28    31.27       0.8
P1        28    31.28       0.9
P1        28    31.27       0.9
P1        28    31.26       0.9
P1        28    31.35       0.9
P1        28    31.35       0.9

The lowest of them:
P1; a 6.043, b 7.375, c 11.286, α 89.8, β 74.5, γ 65.8
Zn 0.345 0.471 0.834
Zn 0.834 0.986 0.344
Cu 0.086 0.230 0.590
Cu 0.968 0.102 0.960
Cu 0.460 0.606 0.468
Ag 0.593 0.728 0.089
I 0.136 0.549 0.654
I 0.407 0.791 0.883
I 0.064 0.395 0.029
I 0.779 0.153 0.773
I 0.645 0.070 0.157
I 0.905 0.299 0.399
I 0.525 0.918 0.532
I 0.253 0.657 0.287
Zn has 4 I at 2.61–2.62 Å; Cu has 4 I at 2.62 Å; Ag has 4 I at 2.80 Å.

The lowest states of the two searches for Zn2CuAg3I8, in the potential:
group  atoms  Å³/atom  meV/atom
P1        14    33.09       0.0
P1        14    33.09       0.0
P1        28    33.04       0.2
P-4       28    33.16       0.2
P1        28    33.13       0.2
P1        28    33.13       0.2
P1        28    33.10       0.3
P1        28    33.10       0.4
P1        14    33.16       0.4
P1        14    33.16       0.4
P1        28    33.05       0.4
P1        28    33.05       0.5

The lowest of them:
P1; a 6.177, b 7.474, c 11.503, α 78.0, β 74.5, γ 65.6
Zn 0.995 0.000 0.004
Zn 0.005 0.500 0.496
Cu 0.752 0.125 0.375
Ag 0.748 0.625 0.875
Ag 0.495 0.752 0.253
Ag 0.506 0.248 0.747
I 0.915 0.673 0.067
I 0.606 0.300 0.958
I 0.371 0.418 0.310
I 0.129 0.588 0.670
I 0.906 0.180 0.551
I 0.629 0.818 0.452
I 0.336 0.937 0.808
I 0.108 0.087 0.184
Zn has 4 I at 2.61–2.62 Å; Cu has 4 I at 2.62–2.63 Å; Ag has 4 I at 2.81–2.82 Å.

The lowest states of the two searches for NaZnCuI4, in the potential:
group  atoms  Å³/atom  meV/atom
Pnma      28    33.01       0.0
Pnma      28    33.02       0.0
P1        28    33.77       0.0
Pnma      28    33.04       0.3
Pnma      28    33.05       0.3
Pc        28    33.48       0.8
P21       28    33.40       1.0
C2        14    33.65       1.8
C2        14    33.66       1.8
P1        28    33.43       3.7
Cmcm      14    33.34       3.9
P21       14    35.35       4.3

The lowest of them:
Pnma; a 14.778, b 8.552, c 7.314, α 90.0, β 90.0, γ 90.0
Na 4b 0.500 0.000 0.000
Zn 4c 0.911 0.250 0.119
Cu 4c 0.914 0.750 0.132
I 4c 0.412 0.250 0.741
I 8d 0.829 0.499 0.245
I 4c 0.419 0.750 0.734
Na has 6 I at 3.13–3.14 Å; Zn has 4 I at 2.61–2.65 Å; Cu has 4 I at 2.62–2.69 Å.

The lowest states of the two searches for NaZnAgI4, in the potential:
group  atoms  Å³/atom  meV/atom
Cmc21     14    35.12       0.0
Pnma      28    34.25       1.8
Pnma      28    34.25       1.8
P1        28    34.92       2.7
Pm        28    33.96       2.8
P1        28    34.10       2.9
P1        28    34.11       2.9
P1        28    34.09       3.1
P1        28    34.09       3.1
P-1       28    34.73       3.2
P21/m     28    33.98       3.6
P21       28    33.99       3.7

The lowest of them:
P21; a 4.336, b 7.115, c 16.084, α 90.0, β 97.7, γ 90.0
Na 2a 0.877 0.980 0.753
Zn 2a 0.580 0.917 0.160
Ag 2a 0.276 0.545 0.552
I 2a 0.789 0.788 0.578
I 2a 0.428 0.774 0.856
I 2a 0.655 0.774 0.311
I 2a 0.042 0.774 0.083
Na has 6 I at 3.08–3.34 Å; Zn has 4 I at 2.56–2.69 Å; Ag has 4 I at 2.78–2.91 Å.

The lowest of them:
P21; a 7.374, b 7.015, c 18.378, α 90.0, β 90.7, γ 90.0
Na 2a 0.303 0.408 0.502
Zn 2a 0.824 0.377 0.876
Zn 2a 0.158 0.877 0.648
Cu 2a 0.322 0.375 0.762
Cu 2a 0.661 0.876 0.761
Ag 2a 0.323 0.376 0.999
I 2a 0.153 0.521 0.874
I 2a 0.830 0.019 0.649
I 2a 0.843 0.005 0.874
I 2a 0.143 0.505 0.649
I 2a 0.693 0.475 0.002
I 2a 0.655 0.503 0.760
I 2a 0.328 0.004 0.764
I 2a 0.715 0.466 0.481
Na has 4 I at 3.03–3.12 Å; Zn has 4 I at 2.61–2.64 Å; Cu has 4 I at 2.61–2.62 Å; Ag has 4 I at 2.80–2.81 Å.

The lowest states of the two searches for NaZnI3, in the potential:
group  atoms  Å³/atom  meV/atom
Cmc21     10    35.91       0.0
P21/c     20    35.89       0.0
Pnma      20    36.94       5.0
Pnma      20    36.94       5.0
P1        30    35.90       6.3
Pnma      20    37.37       6.5
Pnma      20    37.35       6.5
P1        20    35.75       6.8
Cc        10    37.14       8.2
Cc        10    37.13       8.2
Cm        20    36.31       9.3
P1        20    36.30       9.3

The lowest of them:
Cmc21; a 4.291, b 23.093, c 7.247, α 90.0, β 90.0, γ 90.0
Na 4a 0.000 0.831 0.743
Zn 4a 0.000 0.611 0.674
I 4a 0.500 0.557 0.532
I 4a 0.500 0.786 0.026
I 4a 0.000 0.601 0.025
Na has 6 I at 3.09–3.32 Å; Zn has 4 I at 2.56–2.68 Å.
